# HSE06 under pressure for F2-1: K3AgSe2O6

Its self-consistent runs, the preliminary ones and those for corrections included. Energies and band edges depend on the cutoff and k-points, and different programs and functionals share no zero. A gap that is reported also takes in k-points off these meshes
| Program | Functional | Cutoff (eV) | Cell | Å³/atom | k-points | Energy (eV) | Band edges on its mesh (eV) | Pressure (GPa) | Largest force (eV/Å) |
| --- | --- | --- | --- | --- | --- | --- | --- | --- | --- |
| Our DFT code | r2scan+rvv10 | 500 | K9Ag3Se6O18 | 17.364 | 38 | −79773.88544 | 5.3999 8.6427 | −0.015 | 0.0017 |
| Our DFT code | r2scan+rvv10 | 500 | K9Ag3Se6O18 | 17.539 | 38 | −79773.87254 | 5.2805 8.5257 | −0.397 | 0.0015 |
| Our DFT code | r2scan+rvv10 | 500 | K9Ag3Se6O18 | 17.539 | 38 | −79773.87726 | 5.2776 8.5332 | −0.291 | 0.0017 |
| Our DFT code | r2scan+rvv10 | 500 | K9Ag3Se6O18 | 17.539 | 38 | −79773.87203 | 5.2996 8.5213 | −0.409 | 0.0011 |
| Our DFT code | r2scan+rvv10 | 500 | K9Ag3Se6O18 | 17.364 | 38 | −79773.87781 | 5.3991 8.6704 | −0.018 | 0.0020 |
| Our DFT code | r2scan+rvv10 | 500 | K9Ag3Se6O18 | 17.364 | 38 | −79773.87764 | 5.3991 8.6674 | −0.034 | 0.0018 |
| Our DFT code | r2scan+rvv10 | 500 | K9Ag3Se6O18 | 17.364 | 38 | −79773.88058 | 5.3921 8.6249 | −0.069 | 0.0007 |
| Our DFT code | r2scan+rvv10 | 500 | K9Ag3Se6O18 | 17.020 | 38 | −79773.86128 | 5.6382 8.8661 | 0.652 | 0.0012 |
| Our DFT code | r2scan+rvv10 | 500 | K9Ag3Se6O18 | 17.715 | 38 | −79773.86040 | 5.1678 8.4252 | −0.605 | 0.0008 |
| Our DFT code | hse06 | 500 | K9Ag3Se6O18 | 17.364 | 5 | −79660.73327 | 4.6385 9.0924 |  |  |
| Our DFT code | r2scan+rvv10 | 500 | K9Ag3Se6O18 | 17.020 | 10 | −79773.86120 | 5.6359 8.8410 |  |  |
| Our DFT code | r2scan+rvv10 | 500 | K9Ag3Se6O18 | 17.364 | 10 | −79773.88542 | 5.3979 8.6184 |  |  |
| Our DFT code | r2scan+rvv10 | 500 | K9Ag3Se6O18 | 17.715 | 10 | −79773.86045 | 5.1660 8.4017 |  |  |
| Our DFT code | hse06 | 500 | K9Ag3Se6O18 | 17.020 | 5 | −79660.56883 | 4.8894 9.3236 |  |  |
| Our DFT code | hse06 | 500 | K9Ag3Se6O18 | 17.364 | 5 | −79660.76087 | 4.6450 9.1005 |  |  |
| Our DFT code | hse06 | 500 | K9Ag3Se6O18 | 17.715 | 5 | −79660.90349 | 4.4136 8.8834 |  |  |
